# Thermoelectric transport: Ba4SnW3O14, polymorph S3

The nominal charges in Ba4SnW3O14 are Ba +2, Sn +2, W +6 and O -2.

Seebeck coefficient from the bands alone at 300 K, by net doping, for S3 with a gap of 4.47 eV, in μV/K (VASP, r²SCAN without spin–orbit coupling; BoltzTraP2; ± is the largest change with a tenth of the k-points left out)
| State | Carriers | 10¹⁸ per cm³ | 10¹⁹ | 10²⁰ | 10¹⁹, with the rate following the density of states |
| --- | --- | --- | --- | --- | --- |
| S3 | holes (too heavy for band transport) | +695 | +496 ± 5 | +297 | +483 |
| S3 | electrons | −566 | −369 ± 1 | −182 | −309 |

No power factor or zT
Neither is given for holes and electrons, since their scattering wasn't calculated.
